# A search for the first reaction for F1-1: Cs8Na8LiGaCuAgCl20

Its self-consistent runs, the preliminary ones and those for corrections included. Energies and band edges depend on the cutoff and k-points, and different programs and functionals share no zero
| Program | Functional | Cutoff (eV) | Cell | Å³/atom | k-points | Energy (eV) | Pressure (GPa) | Largest force (eV/Å) |
| --- | --- | --- | --- | --- | --- | --- | --- | --- |
| VASP | r2scan+rvv10 (spin) | 500 | Cs1Cl1 | 35.569 | 10 | −36.63192 |  | 0.0000 |
| VASP | r2scan+rvv10 | 600 | Cs1Cl1 | 34.076 | 8 | −36.64031 | 0.041 | 0.0000 |
| VASP | r2scan+rvv10 | 600 | Cs1Cl1 | 34.076 | 20 | −36.64027 | 0.075 | 0.0000 |
| VASP | r2scan+rvv10 (spin) | 500 | Na1Cl1 | 21.943 | 10 | −13.30872 |  | 0.0000 |
| VASP | r2scan+rvv10 | 600 | Na1Cl1 | 21.407 | 8 | −13.31157 | 0.001 | 0.0000 |
| VASP | r2scan+rvv10 | 600 | Na1Cl1 | 21.407 | 22 | −13.31332 | 0.087 | 0.0000 |
| VASP | r2scan+rvv10 (spin) | 500 | Cs4Ga4Cl16 | 33.200 | 5 | −284.42025 |  | 0.0176 |
| VASP | r2scan+rvv10 | 600 | Cs4Ga4Cl16 | 31.429 | 5 | −284.55885 | −0.006 | 0.0073 |
| VASP | r2scan+rvv10 | 600 | Cs4Ga4Cl16 | 31.429 | 12 | −284.55941 | 0.045 | 0.0069 |
| VASP | r2scan+rvv10 (spin) | 500 | Cs3Li2Cl5 | 29.468 | 11 | −137.96952 |  | 0.0255 |
| VASP | r2scan+rvv10 | 600 | Cs3Li2Cl5 | 28.452 | 7 | −138.00820 | 0.024 | 0.0120 |
| VASP | r2scan+rvv10 | 600 | Cs3Li2Cl5 | 28.452 | 31 | −138.00931 | 0.047 | 0.0098 |
| VASP | r2scan+rvv10 | 600 | O1H2 | 650.000 | 1 | −15.06425 | −0.002 | 0.0013 |
| VASP | r2scan+rvv10 | 600 | O1H2 | 650.000 | 1 | −15.06427 | −0.002 | 0.0012 |
| VASP | r2scan+rvv10 (spin) | 500 | H24O12 | 7.553 | 6 | −189.25167 |  | 0.1471 |
| VASP | r2scan+rvv10 | 600 | H24O12 | 7.623 | 6 | −189.36404 | 0.038 | 0.0118 |
| VASP | r2scan+rvv10 | 600 | H24O12 | 7.623 | 16 | −189.36341 | −0.243 | 0.0126 |
| VASP | r2scan+rvv10 (spin) | 500 | H24O12 | 7.799 | 6 | −189.14530 |  | 0.1302 |
| VASP | r2scan+rvv10 | 600 | H24O12 | 7.701 | 6 | −189.29033 | 0.054 | 0.0072 |
| VASP | r2scan+rvv10 | 600 | H24O12 | 7.701 | 18 | −189.29000 | −0.189 | 0.0077 |
| VASP | r2scan+rvv10 (spin) | 500 | H8O4 | 6.227 | 12 | −63.04217 |  | 0.1829 |
| VASP | r2scan+rvv10 | 600 | H8O4 | 6.064 | 12 | −63.09340 | 0.126 | 0.0226 |
| VASP | r2scan+rvv10 | 600 | H8O4 | 6.064 | 40 | −63.09294 | −0.169 | 0.0225 |
| VASP | r2scan+rvv10 (spin) | 500 | Li4H16Cl4O8 | 9.796 | 10 | −182.97882 |  | 0.2201 |
| VASP | r2scan+rvv10 | 600 | Li4H16Cl4O8 | 9.562 | 7 | −183.10836 | 0.042 | 0.0331 |
| VASP | r2scan+rvv10 | 600 | Li4H16Cl4O8 | 9.562 | 24 | −183.10945 | −0.081 | 0.0327 |
| VASP | r2scan+rvv10 (spin) | 500 | Li4H8Cl4O4 | 11.074 | 12 | −119.66492 |  | 0.1996 |
| VASP | r2scan+rvv10 | 600 | Li4H8Cl4O4 | 10.821 | 7 | −119.73943 | −0.041 | 0.0154 |
| VASP | r2scan+rvv10 | 600 | Li4H8Cl4O4 | 10.821 | 26 | −119.74106 | −0.114 | 0.0152 |
| VASP | r2scan+rvv10 (spin) | 500 | Cs2Na4H8Cl6O4 | 17.691 | 7 | −189.55452 |  | 0.1541 |
| VASP | r2scan+rvv10 | 600 | Cs2Na4H8Cl6O4 | 16.789 | 6 | −189.68527 | 0.056 | 0.0122 |
| VASP | r2scan+rvv10 | 600 | Cs2Na4H8Cl6O4 | 16.789 | 20 | −189.68545 | 0.070 | 0.0119 |
